# The study of a defect in HSE06 for S6: PtPb3Cl10

Its self-consistent runs, the preliminary ones and those for corrections included. Energies and band edges depend on the cutoff and k-points, and different programs and functionals share no zero. A gap that is reported also takes in k-points off these meshes
| Program | Functional | Cutoff (eV) | Cell | Å³/atom | k-points | Energy (eV) | Band edges on its mesh (eV) | Pressure (GPa) | Largest force (eV/Å) |
| --- | --- | --- | --- | --- | --- | --- | --- | --- | --- |
| Our DFT code | r2scan+rvv10 | 500 | Pb6Pt2Cl20 | 26.602 | 7 | −118261.75330 | 3.6287 5.6699 | −0.016 | 0.0199 |
| Our DFT code | r2scan+rvv10 | 500 | Pb6Pt2Cl20 | 26.591 | 7 | −118261.75445 | 3.6405 5.6675 | 0.000 | 0.0028 |
| Our DFT code | r2scan+rvv10 | 500 | Pb6Pt2Cl20 | 26.591 | 21 | −118261.75451 | 3.6406 5.6409 | 0.000 | 0.0027 |
| Our DFT code | r2scan (the frozen core as stored) | 500 | Pb6Pt2Cl20 | 26.591 | 7 | −118300.23648 | 3.6470 5.6852 | 0.873 | 0.0209 |
| Our DFT code | r2scan (the frozen core as stored) | 500 | Pb6Pt2Cl20 | 26.591 | 21 | −118300.23654 | 3.6472 5.6583 | 0.873 | 0.0209 |
| Our DFT code | r2scan (the frozen core as stored) | 500 | Pb6Pt2Cl20 | 26.591 | 21 | −118300.23654 | 3.6472 5.6583 |  |  |
| Our DFT code | hse06 (the frozen core as stored) | 500 | Pb6Pt2Cl20 | 26.591 | 4 | −118139.11399 | 3.2161 6.0757 |  |  |
| Our DFT code | r2scan (the frozen core as stored) | 500 | Pb6Pt2Cl20 | 26.591 | 10 | −118300.23652 | 3.6445 5.6659 | 0.873 | 0.0208 |
| VASP | r2scan | 330 | Pb6Pt2Cl20 | 26.591 | 10 | −592.21430 |  | 0.649 | 0.0164 |
| VASP | r2scan+rvv10 | 330 | Pb6Pt2Cl20 | 26.591 | 10 | −585.39733 |  | −0.141 | 0.0169 |
| Our DFT code | r2scan | 500 | Pb6Pt2Cl20 | 26.591 | 7 | −118300.27961 | 3.6507 5.6888 | 0.889 | 0.0190 |
| Our DFT code | r2scan | 500 | Pb6Pt2Cl20 | 26.591 | 21 | −118300.27967 | 3.6509 5.6618 | 0.889 | 0.0190 |
| Our DFT code | r2scan | 500 | Pb6Pt2Cl20 | 26.591 | 7 | −118300.27961 | 3.6507 5.6888 |  |  |
| Our DFT code | r2scan | 500 | Pb6Pt2Cl20 | 26.591 | 13 | −118300.27966 | 3.6507 5.6693 |  |  |

Its other runs
| Program | Run | Functional | Cutoff or basis | Atoms | k-mesh | Charge | Energy (eV) | Levels round the gap (eV) |
| --- | --- | --- | --- | --- | --- | --- | --- | --- |
| VASP | supercell | pbesol | 300 eV | 56 | one point |  | −206.13701 | 1.082 1.083 2.993 3.060 |
| VASP | supercell | pbesol | 300 eV | 56 | one point |  | −203.75981 | 1.088 1.101 2.240 3.049 |
| VASP | supercell | pbesol | 300 eV | 56 | one point | +2 | −205.91458 | 0.978 1.043 1.058 2.268 |
| VASP | supercell | pbesol | 300 eV | 56 | one point | +2 | −205.91879 | 0.984 1.043 1.071 2.263 |
| VASP | supercell | pbesol | 300 eV | 56 | one point | +2 | −205.89555 | 1.030 1.071 1.170 2.250 |
| VASP | supercell | pbesol | 300 eV | 56 | one point | -2 | −199.98710 | 1.137 1.591 3.012 3.046 |
| VASP | supercell | pbesol | 300 eV | 56 | one point | -2 | −199.98350 | 1.137 1.585 3.010 3.049 |
| VASP | supercell | pbesol | 300 eV | 56 | one point | -2 | −199.94119 | 1.144 1.629 3.011 3.044 |
| VASP | supercell | pbesol | 300 eV | 56 | one point | -2 | −199.98735 | 1.137 1.590 3.011 3.043 |
| VASP | supercell | pbesol | 300 eV | 56 | one point | -2 | −199.98340 | 1.139 1.594 3.012 3.044 |
| VASP | supercell | pbesol | 300 eV | 56 | one point | -1 | −201.75316 | 1.091 1.766 3.031 3.069; 1.083 1.099 1.976 3.032 |
| VASP | supercell | pbesol | 300 eV | 56 | one point | -1 | −201.75422 | 1.097 1.754 3.026 3.064; 1.079 1.103 1.966 3.026 |
| VASP | supercell | pbesol | 300 eV | 56 | one point | -1 | −201.75282 | 1.090 1.769 3.030 3.068; 1.082 1.099 1.979 3.031 |
| VASP | supercell | pbesol | 300 eV | 56 | one point | +1 | −204.85301 | 1.034 1.042 2.290 3.000; 1.003 1.071 1.081 2.294 |
| VASP | supercell | pbesol | 300 eV | 56 | one point | +1 | −204.85664 | 1.036 1.042 2.281 2.994; 1.003 1.069 1.085 2.286 |
| VASP | supercell | r2scan+rvv10 | 330 eV | 56 | one point |  | −1170.73514 | 1.345 1.365 3.460 3.518 |
| VASP | supercell | r2scan+rvv10 | 330 eV | 56 | one point |  | −1176.07704 | 1.401 1.432 2.894 3.567 |
| VASP | supercell | r2scan+rvv10 | 330 eV | 56 | one point | -2 | −1171.28275 | 1.473 1.969 3.532 3.561 |
| VASP | supercell | r2scan+rvv10 | 330 eV | 56 | one point | -1 | −1173.54080 | 1.426 2.147 3.546 3.582; 1.407 1.433 2.565 3.547 |
| VASP | neutral supercell distorted for a carrier | pbesol | 300 eV | 56 | one point |  | −203.46958 | 1.087 1.539 2.280 2.985 |
| VASP | neutral supercell distorted for a carrier | pbesol | 300 eV | 56 | one point |  | −203.50217 | 1.074 1.460 2.219 3.038 |
| VASP | neutral supercell distorted for a carrier | pbesol | 300 eV | 56 | one point |  | −203.43837 | 1.078 1.565 2.262 2.978 |
| VASP | neutral supercell distorted for a carrier | pbesol | 300 eV | 56 | one point |  | −203.19290 | 1.195 1.722 2.450 2.903 |
| VASP | neutral supercell distorted for a carrier | pbesol | 300 eV | 56 | one point |  | −202.21369 | 1.202 2.040 2.459 2.998 |
| VASP | neutral supercell distorted for a carrier | r2scan+rvv10 | 330 eV | 56 | one point |  | −1175.74028 | 1.389 1.952 2.906 3.494 |
| VASP | neutral supercell distorted for a carrier | r2scan+rvv10 | 330 eV | 56 | one point |  | −1175.78458 | 1.391 1.849 2.846 3.549 |
| VASP | neutral supercell distorted for a carrier | r2scan+rvv10 | 330 eV | 56 | one point |  | −1175.05380 | 1.570 2.216 3.145 3.375 |
| VASP | supercell | pbesol | 300 eV | 56 | one point |  | −203.75815 | 1.084 1.110 2.260 3.046 |
| VASP | supercell | pbesol | 300 eV | 56 | one point |  | −203.75916 | 1.089 1.107 2.270 3.047 |
| VASP | supercell | pbesol | 300 eV | 56 | one point |  | −203.76118 | 1.084 1.105 2.252 3.048 |
| VASP | supercell | pbesol | 300 eV | 56 | one point |  | −206.13572 | 1.080 1.084 2.994 3.060 |
